# Phonons of S3 in DFT: Er3Al4O4F13

Calculated with VASP (r²SCAN+rVV10) and phonopy.

## The displacements

| Run | Atom | Displacement (Å) | Energy above the undisplaced cell (meV) | Restoring force over displacement (eV/Å²) | Electronic steps |
| --- | --- | --- | --- | --- | --- |
| 1 | O 1 | 0.0054 0.0119 −0.0151 | 3.92 | 20.304 | 11 |
| 2 | O 1 | 0.0132 0.0021 0.0149 | 2.26 | 11.663 | 11 |
| 3 | O 1 | 0.0040 −0.0143 −0.0134 | 4.89 | 25.143 | 11 |
| 4 | O 5 | 0.0054 0.0119 −0.0151 | 5.95 | 29.480 | 11 |
| 5 | O 5 | 0.0132 0.0021 0.0149 | 5.19 | 24.687 | 11 |
| 6 | O 5 | 0.0040 −0.0143 −0.0134 | 2.40 | 12.237 | 11 |
| 7 | O 9 | 0.0054 0.0119 −0.0151 | 4.85 | 24.520 | 11 |
| 8 | O 9 | 0.0132 0.0021 0.0149 | 5.11 | 25.648 | 11 |
| 9 | O 9 | 0.0040 −0.0143 −0.0134 | 4.75 | 24.192 | 11 |
| 10 | O 13 | 0.0054 0.0119 −0.0151 | 1.58 | 7.549 | 11 |
| 11 | O 13 | 0.0132 0.0021 0.0149 | 5.45 | 27.071 | 11 |
| 12 | O 13 | 0.0040 −0.0143 −0.0134 | 3.05 | 15.597 | 11 |
| 13 | F 17 | 0.0054 0.0119 −0.0151 | 1.30 | 6.279 | 11 |
| 14 | F 17 | 0.0132 0.0021 0.0149 | 1.78 | 8.801 | 11 |
| 15 | F 17 | 0.0040 −0.0143 −0.0134 | 2.48 | 11.449 | 11 |
| 16 | F 21 | 0.0054 0.0119 −0.0151 | 1.66 | 8.177 | 11 |
| 17 | F 21 | 0.0132 0.0021 0.0149 | 1.51 | 8.045 | 11 |
| 18 | F 21 | 0.0040 −0.0143 −0.0134 | 2.04 | 10.118 | 11 |
| 19 | F 25 | 0.0054 0.0119 −0.0151 | 2.43 | 12.311 | 11 |
| 20 | F 25 | 0.0132 0.0021 0.0149 | 1.01 | 5.033 | 11 |
| 21 | F 25 | 0.0040 −0.0143 −0.0134 | 0.72 | 3.816 | 11 |
| 22 | F 29 | 0.0054 0.0119 −0.0151 | 1.78 | 9.113 | 11 |
| 23 | F 29 | 0.0132 0.0021 0.0149 | 1.28 | 6.820 | 11 |
| 24 | F 29 | 0.0040 −0.0143 −0.0134 | 1.95 | 9.077 | 11 |
| 25 | F 33 | 0.0054 0.0119 −0.0151 | 1.72 | 9.225 | 11 |
| 26 | F 33 | 0.0132 0.0021 0.0149 | 2.72 | 12.718 | 11 |
| 27 | F 33 | 0.0040 −0.0143 −0.0134 | 2.22 | 11.390 | 11 |
| 28 | F 37 | 0.0054 0.0119 −0.0151 | 1.23 | 6.592 | 11 |
| 29 | F 37 | 0.0132 0.0021 0.0149 | 2.17 | 11.620 | 11 |
| 30 | F 37 | 0.0040 −0.0143 −0.0134 | 1.59 | 8.329 | 11 |
| 31 | F 41 | 0.0054 0.0119 −0.0151 | 2.83 | 14.649 | 11 |
| 32 | F 41 | 0.0132 0.0021 0.0149 | 2.46 | 11.429 | 11 |
| 33 | F 41 | 0.0040 −0.0143 −0.0134 | 2.46 | 12.281 | 11 |
| 34 | F 45 | 0.0054 0.0119 −0.0151 | 1.53 | 7.349 | 11 |
| 35 | F 45 | 0.0132 0.0021 0.0149 | 1.61 | 8.985 | 11 |
| 36 | F 45 | 0.0040 −0.0143 −0.0134 | 1.81 | 8.472 | 11 |
| 37 | F 49 | 0.0054 0.0119 −0.0151 | 2.07 | 9.995 | 11 |
| 38 | F 49 | 0.0132 0.0021 0.0149 | 1.18 | 5.579 | 11 |
| 39 | F 49 | 0.0040 −0.0143 −0.0134 | 1.83 | 9.082 | 11 |
| 40 | F 53 | 0.0054 0.0119 −0.0151 | 2.32 | 11.746 | 11 |
| 41 | F 53 | 0.0132 0.0021 0.0149 | 1.17 | 5.480 | 11 |
| 42 | F 53 | 0.0040 −0.0143 −0.0134 | 1.16 | 6.930 | 11 |
| 43 | F 57 | 0.0054 0.0119 −0.0151 | 1.63 | 8.679 | 11 |
| 44 | F 57 | 0.0132 0.0021 0.0149 | 3.43 | 15.963 | 11 |
| 45 | F 57 | 0.0040 −0.0143 −0.0134 | 0.98 | 5.958 | 11 |
| 46 | F 61 | 0.0054 0.0119 −0.0151 | 1.13 | 5.780 | 11 |
| 47 | F 61 | 0.0132 0.0021 0.0149 | 1.18 | 6.624 | 11 |
| 48 | F 61 | 0.0040 −0.0143 −0.0134 | 2.86 | 14.638 | 11 |
| 49 | F 65 | 0.0054 0.0119 −0.0151 | 1.64 | 7.741 | 11 |
| 50 | F 65 | 0.0132 0.0021 0.0149 | 2.06 | 10.899 | 11 |
| 51 | F 65 | 0.0040 −0.0143 −0.0134 | 2.20 | 10.164 | 11 |
| 52 | Al 69 | 0.0054 0.0119 −0.0151 | 4.08 | 19.501 | 11 |
| 53 | Al 69 | 0.0132 0.0021 0.0149 | 4.35 | 22.553 | 11 |
| 54 | Al 69 | 0.0040 −0.0143 −0.0134 | 4.69 | 22.890 | 11 |
| 55 | Al 73 | 0.0054 0.0119 −0.0151 | 4.72 | 24.352 | 11 |
| 56 | Al 73 | 0.0132 0.0021 0.0149 | 5.76 | 28.469 | 11 |
| 57 | Al 73 | 0.0040 −0.0143 −0.0134 | 5.22 | 26.135 | 11 |
| 58 | Al 77 | 0.0054 0.0119 −0.0151 | 5.53 | 27.211 | 11 |
| 59 | Al 77 | 0.0132 0.0021 0.0149 | 4.06 | 21.706 | 11 |
| 60 | Al 77 | 0.0040 −0.0143 −0.0134 | 5.40 | 25.403 | 11 |
| 61 | Al 81 | 0.0054 0.0119 −0.0151 | 5.13 | 25.293 | 11 |
| 62 | Al 81 | 0.0132 0.0021 0.0149 | 6.08 | 30.086 | 11 |
| 63 | Al 81 | 0.0040 −0.0143 −0.0134 | 6.47 | 32.764 | 11 |
| 64 | Er 85 | 0.0054 0.0119 −0.0151 | 3.61 | 16.482 | 11 |
| 65 | Er 85 | 0.0132 0.0021 0.0149 | 3.08 | 14.712 | 11 |
| 66 | Er 85 | 0.0040 −0.0143 −0.0134 | 4.25 | 20.474 | 11 |
| 67 | Er 89 | 0.0054 0.0119 −0.0151 | 3.16 | 15.603 | 11 |
| 68 | Er 89 | 0.0132 0.0021 0.0149 | 2.53 | 13.462 | 11 |
| 69 | Er 89 | 0.0040 −0.0143 −0.0134 | 2.99 | 14.852 | 11 |
| 70 | Er 93 | 0.0054 0.0119 −0.0151 | 3.15 | 16.727 | 11 |
| 71 | Er 93 | 0.0132 0.0021 0.0149 | 2.98 | 14.071 | 11 |
| 72 | Er 93 | 0.0040 −0.0143 −0.0134 | 2.90 | 14.909 | 11 |
| 73 | O 1 | −0.0054 −0.0119 0.0151 | 4.08 | 19.632 | 11 |
| 74 | O 1 | −0.0132 −0.0021 −0.0149 | 2.45 | 11.887 | 11 |
| 75 | O 1 | −0.0040 0.0143 0.0134 | 5.47 | 26.638 | 11 |
| 76 | O 5 | −0.0054 −0.0119 0.0151 | 5.74 | 28.910 | 11 |
| 77 | O 5 | −0.0132 −0.0021 −0.0149 | 4.70 | 24.685 | 11 |
| 78 | O 5 | −0.0040 0.0143 0.0134 | 2.52 | 12.373 | 11 |
| 79 | O 9 | −0.0054 −0.0119 0.0151 | 4.80 | 23.626 | 11 |
| 80 | O 9 | −0.0132 −0.0021 −0.0149 | 4.85 | 24.131 | 11 |
| 81 | O 9 | −0.0040 0.0143 0.0134 | 4.99 | 24.447 | 11 |
| 82 | O 13 | −0.0054 −0.0119 0.0151 | 1.44 | 7.490 | 11 |
| 83 | O 13 | −0.0132 −0.0021 −0.0149 | 5.46 | 27.402 | 11 |
| 84 | O 13 | −0.0040 0.0143 0.0134 | 3.21 | 15.676 | 11 |
| 85 | F 17 | −0.0054 −0.0119 0.0151 | 1.24 | 6.382 | 11 |
| 86 | F 17 | −0.0132 −0.0021 −0.0149 | 1.71 | 8.622 | 11 |
| 87 | F 17 | −0.0040 0.0143 0.0134 | 2.15 | 11.501 | 11 |
| 88 | F 21 | −0.0054 −0.0119 0.0151 | 1.62 | 8.195 | 11 |
| 89 | F 21 | −0.0132 −0.0021 −0.0149 | 1.72 | 8.012 | 11 |
| 90 | F 21 | −0.0040 0.0143 0.0134 | 1.94 | 9.734 | 11 |
| 91 | F 25 | −0.0054 −0.0119 0.0151 | 2.54 | 12.618 | 11 |
| 92 | F 25 | −0.0132 −0.0021 −0.0149 | 1.01 | 5.042 | 11 |
| 93 | F 25 | −0.0040 0.0143 0.0134 | 0.84 | 3.962 | 11 |
| 94 | F 29 | −0.0054 −0.0119 0.0151 | 1.83 | 8.951 | 11 |
| 95 | F 29 | −0.0132 −0.0021 −0.0149 | 1.42 | 6.715 | 11 |
| 96 | F 29 | −0.0040 0.0143 0.0134 | 1.67 | 9.120 | 11 |
| 97 | F 33 | −0.0054 −0.0119 0.0151 | 1.89 | 8.851 | 11 |
| 98 | F 33 | −0.0132 −0.0021 −0.0149 | 2.45 | 13.166 | 11 |
| 99 | F 33 | −0.0040 0.0143 0.0134 | 2.31 | 11.265 | 11 |
| 100 | F 37 | −0.0054 −0.0119 0.0151 | 1.43 | 6.672 | 11 |
| 101 | F 37 | −0.0132 −0.0021 −0.0149 | 2.36 | 11.057 | 11 |
| 102 | F 37 | −0.0040 0.0143 0.0134 | 1.80 | 8.716 | 11 |
| 103 | F 41 | −0.0054 −0.0119 0.0151 | 3.12 | 14.963 | 11 |
| 104 | F 41 | −0.0132 −0.0021 −0.0149 | 2.12 | 11.524 | 11 |
| 105 | F 41 | −0.0040 0.0143 0.0134 | 2.48 | 12.454 | 11 |
| 106 | F 45 | −0.0054 −0.0119 0.0151 | 1.40 | 7.393 | 11 |
| 107 | F 45 | −0.0132 −0.0021 −0.0149 | 2.00 | 9.353 | 11 |
| 108 | F 45 | −0.0040 0.0143 0.0134 | 1.54 | 8.337 | 11 |
| 109 | F 49 | −0.0054 −0.0119 0.0151 | 1.84 | 9.664 | 11 |
| 110 | F 49 | −0.0132 −0.0021 −0.0149 | 1.05 | 5.522 | 11 |
| 111 | F 49 | −0.0040 0.0143 0.0134 | 1.73 | 8.676 | 11 |
| 112 | F 53 | −0.0054 −0.0119 0.0151 | 2.23 | 11.219 | 11 |
| 113 | F 53 | −0.0132 −0.0021 −0.0149 | 1.05 | 5.595 | 11 |
| 114 | F 53 | −0.0040 0.0143 0.0134 | 1.63 | 7.038 | 11 |
| 115 | F 57 | −0.0054 −0.0119 0.0151 | 1.90 | 8.831 | 11 |
| 116 | F 57 | −0.0132 −0.0021 −0.0149 | 2.99 | 15.908 | 11 |
| 117 | F 57 | −0.0040 0.0143 0.0134 | 1.40 | 5.885 | 11 |
| 118 | F 61 | −0.0054 −0.0119 0.0151 | 1.22 | 5.935 | 11 |
| 119 | F 61 | −0.0132 −0.0021 −0.0149 | 1.47 | 6.643 | 11 |
| 120 | F 61 | −0.0040 0.0143 0.0134 | 3.04 | 14.876 | 11 |
| 121 | F 65 | −0.0054 −0.0119 0.0151 | 1.45 | 7.664 | 11 |
| 122 | F 65 | −0.0132 −0.0021 −0.0149 | 2.27 | 10.738 | 11 |
| 123 | F 65 | −0.0040 0.0143 0.0134 | 1.92 | 10.384 | 11 |
| 124 | Al 69 | −0.0054 −0.0119 0.0151 | 3.78 | 19.757 | 11 |
| 125 | Al 69 | −0.0132 −0.0021 −0.0149 | 4.54 | 21.933 | 11 |
| 126 | Al 69 | −0.0040 0.0143 0.0134 | 4.40 | 22.569 | 11 |
| 127 | Al 73 | −0.0054 −0.0119 0.0151 | 5.01 | 24.312 | 11 |
| 128 | Al 73 | −0.0132 −0.0021 −0.0149 | 5.76 | 29.187 | 11 |
| 129 | Al 73 | −0.0040 0.0143 0.0134 | 5.19 | 25.854 | 11 |
| 130 | Al 77 | −0.0054 −0.0119 0.0151 | 5.46 | 27.742 | 11 |
| 131 | Al 77 | −0.0132 −0.0021 −0.0149 | 4.67 | 21.926 | 11 |
| 132 | Al 77 | −0.0040 0.0143 0.0134 | 4.72 | 25.250 | 11 |
| 133 | Al 81 | −0.0054 −0.0119 0.0151 | 5.25 | 26.584 | 11 |
| 134 | Al 81 | −0.0132 −0.0021 −0.0149 | 5.96 | 30.067 | 11 |
| 135 | Al 81 | −0.0040 0.0143 0.0134 | 6.36 | 31.367 | 11 |
| 136 | Er 85 | −0.0054 −0.0119 0.0151 | 2.97 | 16.370 | 11 |
| 137 | Er 85 | −0.0132 −0.0021 −0.0149 | 2.95 | 15.373 | 11 |
| 138 | Er 85 | −0.0040 0.0143 0.0134 | 3.94 | 20.331 | 11 |
| 139 | Er 89 | −0.0054 −0.0119 0.0151 | 3.09 | 15.429 | 11 |
| 140 | Er 89 | −0.0132 −0.0021 −0.0149 | 2.93 | 13.761 | 11 |
| 141 | Er 89 | −0.0040 0.0143 0.0134 | 2.96 | 14.699 | 11 |
| 142 | Er 93 | −0.0054 −0.0119 0.0151 | 3.55 | 17.081 | 10 |
| 143 | Er 93 | −0.0132 −0.0021 −0.0149 | 2.56 | 13.845 | 11 |
| 144 | Er 93 | −0.0040 0.0143 0.0134 | 3.11 | 15.314 | 11 |

## The run that the report quotes

```
DAV:   5    -0.113180711075E+04    0.95746E-04   -0.25996E-02  1544   0.747E-01    0.567E-01
DAV:   6    -0.113180647971E+04    0.63104E-03   -0.32485E-03  1512   0.247E-01    0.298E-01
DAV:   7    -0.113180657296E+04   -0.93257E-04   -0.32237E-04  1544   0.593E-02    0.208E-01
DAV:   8    -0.113180654676E+04    0.26207E-04   -0.38430E-04  1392   0.886E-02    0.693E-02
DAV:   9    -0.113180656764E+04   -0.20881E-04   -0.25677E-05  1040   0.298E-02    0.261E-02
DAV:  10    -0.113180656117E+04    0.64657E-05   -0.11510E-05   768   0.228E-02    0.237E-02
DAV:  11    -0.113180656151E+04   -0.34125E-06   -0.39326E-06   672   0.147E-02
   1 F= -.11318066E+04 E0= -.11318066E+04  d E =-.501400E-17
```

```
  FREE ENERGIE OF THE ION-ELECTRON SYSTEM (eV)
  ---------------------------------------------------
  free  energy   TOTEN  =     -1131.80656151 eV

  energy  without entropy=    -1131.80656151  energy(sigma->0) =    -1131.80656151
 POSITION                                       TOTAL-FORCE (eV/Angst)
 -----------------------------------------------------------------------------------
      6.13787     -4.63755     -0.23674         0.010484      0.002117     -0.001200
      3.97937     -5.71666     -8.00906         0.010969     -0.003397     -0.004787
      6.38797      2.58199     -0.24566         0.017453     -0.007298     -0.013991
      4.22947      1.50288     -8.01799         0.013249     -0.000427     -0.002897
      3.61149     -5.47449     -5.21245        -0.019860     -0.002754     -0.007557
      6.02008      2.82416      2.55095         0.013129      0.028786      0.019557
      3.86158      1.74505     -5.22138        -0.013509     -0.003854     -0.005322
      8.56553      1.74534     -5.22370        -0.016600     -0.001174     -0.007349
      4.77987      0.74749      1.20634         0.020141     -0.186202     -0.530276
      2.62534     -0.34593     -6.57938         0.004318     -0.002170     -0.004021
      7.32928     -0.34564     -6.58171         0.005628      0.001924     -0.001630
      5.17079     -1.42475    -14.35403         0.005981     -0.001574     -0.003905
      6.27552     -4.31120     -7.30948        -0.001526      0.000871     -0.005369
      8.68412      3.98745      0.45393         0.005126     -0.007143      0.000501
      6.52562      2.90834     -7.31840         0.002593      0.002066      0.004104
      8.43402     -3.23209      0.46285        -0.000471     -0.004522      0.000791
      4.73443     -0.98681     -5.08624        -0.007814      0.006293      0.007695
      9.43838     -0.98652     -5.08856        -0.007908      0.006688      0.006068
      4.98453      6.23273     -5.09516        -0.009086      0.000063      0.003088
      6.89293      0.09230      2.68609         0.001944     -0.003610      0.003355
      3.68261     -3.11747     -6.48228         0.002077      0.000353      0.002959
      8.38656     -3.11718     -6.48460         0.004964      0.002786      0.001599
      3.93271      4.10207     -6.49121         0.009890      0.000471      0.002456
      5.84111     -2.03836      1.29005        -0.000723      0.011430      0.001072
      5.48625     -3.26876     -4.51536         0.002428      0.004820     -0.002798
     10.19020     -3.26847     -4.51769         0.005271      0.003858     -0.004210
      5.73635      3.95078     -4.52429         0.004324      0.000020     -0.011762
      7.64475     -2.18965      3.25696         0.003465      0.000201     -0.005753
      4.68219     -0.76219     -0.83053         0.006336      0.046691      0.060353
      9.38614     -0.76190     -0.83286         0.000916      0.007887      0.001131
      7.22764     -1.84101     -8.60518         0.002825      0.008252      0.000702
      9.63624      6.45764     -0.84178         0.005053      0.007146      0.000550
      6.42353     -0.87671    -10.99819        -0.004635      0.000204     -0.010037
      6.03658      1.28121      4.54879         0.002453     -0.002595     -0.004562
      3.87808      0.20210     -3.22354        -0.000722     -0.001203     -0.006834
      8.58203      0.20239     -3.22586        -0.003539      0.001140     -0.009853
      7.04167     -4.39180     -2.72955         0.012172      0.003171      0.003113
      2.58782      2.82745     -2.73615         0.015862     -0.000558     -0.000100
      7.29176      2.82774     -2.73848         0.012474     -0.001397     -0.002596
      5.13327      1.74863    -10.51080         0.011829      0.001261     -0.000219
      8.64123     -0.43962     -9.88005        -0.009644      0.005002     -0.001433
      1.39183      0.63891     -2.10307        -0.006272      0.002243     -0.004025
      6.09578      0.63920     -2.10540        -0.010162      0.000659     -0.000644
      3.93728     -0.43991     -9.87772        -0.009205      0.004791     -0.006090
      6.83546     -2.26234     -1.46296         0.001301      0.006394      0.008784
      4.67696     -3.34145     -9.23528         0.002898      0.002682      0.006808
      7.08555      4.95720     -1.47188         0.005125      0.000734      0.008605
      2.13151     -2.26263     -1.46063         0.007007      0.001966      0.009708
      4.36764     -3.15180     -2.20333        -0.009793     -0.002620      0.006002
      9.07159     -3.15151     -2.20565        -0.010656     -0.005961      0.004481
      4.61774      4.06774     -2.21226        -0.010050     -0.011166      0.002051
      9.32169      4.06803     -2.21458        -0.008890     -0.009415      0.002653
      7.17041     -1.50411     -4.26747         0.000155     -0.006725     -0.002224
      5.01192     -2.58322    -12.03979         0.001513     -0.007627     -0.004817
      4.62496     -0.42529      3.50719        -0.000130     -0.025803      0.009895
      2.46647     -1.50440     -4.26514         0.003635     -0.008159     -0.004946
      4.88475     -1.08511     -7.75178        -0.004918     -0.002783     -0.012471
      9.58869     -1.08482     -7.75410        -0.002835     -0.003280     -0.011333
      2.33930     -0.00629      0.02288         0.010033     -0.009333     -0.008537
      7.04324     -0.00600      0.02055        -0.036254      0.002776     -0.005675
      6.08424     -6.40211     -4.44052        -0.009661      0.017180      0.040547
      1.63039      0.81714     -4.44712         0.020225     -0.008414     -0.003240
      6.33434      0.81743     -4.44945         0.015014     -0.005127     -0.001326
      4.17584     -0.26168    -12.22177         0.013993     -0.004935     -0.002444
      8.61899     -5.38561     -1.20603         0.000321      0.004772      0.011679
      4.16514      1.83364     -1.21263         0.005400     -0.008623      0.017208
      8.86908      1.83393     -1.21495         0.000985      0.003177      0.009986
      6.71059      0.75482     -8.98728        -0.000613      0.006874      0.011611
      7.57220     -3.86089     -1.02200         0.003994     -0.007378      0.004140
      5.41370     -4.94000     -8.79433        -0.000027      0.004813      0.014655
      7.82229      3.35865     -1.03092        -0.001565      0.001316      0.010065
      5.66380      2.27954     -8.80325        -0.001751     -0.006747      0.003976
      5.35470      1.16519      2.80207         0.057204      0.084937      0.187822
      3.19621      0.08609     -4.97026        -0.002582      0.005986     -0.008002
      7.90015      0.08638     -4.97258         0.003099      0.002829     -0.008965
      5.74166     -0.99273    -12.74491         0.006469      0.006759     -0.006103
      8.13060     -0.18554     -8.14654         0.002624      0.006027      0.011386
      3.17656     -7.40537     -8.13529        -0.004780      0.015199      0.013236
      5.58515      0.89328     -0.37189        -0.072093      0.035577      0.176911
      3.42666     -0.18583     -8.14421         0.003814      0.009555      0.014556
      3.18473     -4.78337     -6.75238         0.001103     -0.007103      0.000460
      5.59332      3.51528      1.01103        -0.013843     -0.028808      0.017469
      3.43482      2.43617     -6.76130        -0.007321     -0.006041     -0.002232
      8.13877      2.43646     -6.76363        -0.000988     -0.015003     -0.001437
      4.78388     -5.00967     -3.44698        -0.010805     -0.017655      0.003548
      9.48783     -5.00938     -3.44931        -0.033953     -0.007845      0.000579
      5.03398      2.20987     -3.45591        -0.024108      0.000785      0.012247
      9.73792      2.21016     -3.45823        -0.020260     -0.004030      0.015030
      6.11317     -2.20777     -6.49082         0.009223     -0.008634      0.003987
     10.81712     -2.20748     -6.49314         0.002139     -0.001545      0.006908
      3.56772     -1.12895      1.28383         0.010035      0.039659      0.033074
      8.27167     -1.12866      1.28151         0.016870     -0.004127      0.016007
      5.43673     -1.39150     -2.89342         0.002162      0.002244     -0.029502
     10.14067     -1.39121     -2.89575        -0.001344      0.007024     -0.012502
      7.98218     -2.47032    -10.66807         0.002604      0.018834     -0.015177
      7.59522     -0.31239      4.87891        -0.011400      0.015469     -0.015017
 -----------------------------------------------------------------------------------
    total drift:                               -0.007917      0.006851      0.004465
```

## Frequencies at the wave vectors that the supercell holds, in THz

(0.500, 0.000, 0.500): 1.60 2.00 2.35 2.69 2.93 3.22 3.29 3.37 4.08 4.35 4.59 4.83 4.95 5.22 5.28 5.51 5.86 6.11 6.24 6.55 6.65 6.91 7.11 7.40 7.48 7.64 7.74 8.22 8.31 8.58 8.75 9.01 9.20 9.22 9.45 9.74 9.96 10.31 10.49 10.80 10.97 11.37 11.50 11.82 12.15 12.29 12.50 12.64 12.82 12.96 13.78 14.00 14.27 14.45 14.68 15.07 15.44 15.77 16.29 16.63 17.15 17.98 18.33 18.71 18.98 19.76 20.69 22.06 23.40 24.35 25.11 26.05

(0.250, 0.500, −0.250): 1.76 2.22 2.47 2.76 2.95 3.06 3.35 3.69 3.81 4.06 4.52 4.70 4.83 5.09 5.40 5.50 5.65 5.84 6.08 6.31 6.59 6.83 7.07 7.17 7.47 7.67 7.94 8.07 8.31 8.61 8.99 9.12 9.34 9.51 9.68 9.92 9.99 10.26 10.67 10.79 10.94 11.43 11.64 11.84 11.93 12.21 12.61 12.84 13.07 13.16 13.57 13.72 13.98 14.20 14.52 15.17 15.32 15.89 16.30 16.99 17.31 17.78 18.02 18.61 19.26 20.11 20.71 22.15 23.26 24.24 25.21 26.27
